# A search for the whole electrode reaction for S1: Ba5Eu2Se4O16

Its self-consistent runs, the preliminary ones and those for corrections included. Energies and band edges depend on the cutoff and k-points, and different programs and functionals share no zero
| Program | Functional | Cutoff (eV) | Cell | Å³/atom | k-points | Energy (eV) | Pressure (GPa) | Largest force (eV/Å) |
| --- | --- | --- | --- | --- | --- | --- | --- | --- |
| VASP | r2scan+rvv10 (spin) | 500 | Ba2Eu4O8 | 16.607 | 11 | −300.25066 |  | 0.0608 |
| VASP | r2scan+rvv10 (spin) | 600 | Ba2Eu4O8 | 16.447 | 14 | −300.28848 | 0.026 | 0.0097 |
| VASP | r2scan+rvv10 (spin) | 500 | Ba2Eu4O8 | 16.447 | 23 | −300.20024 |  | 0.0220 |
| VASP | r2scan+rvv10 (spin) | 500 | Ba2Eu4O8 | 16.447 | 23 | −300.26245 |  | 0.0111 |
| VASP | r2scan+rvv10 (spin) | 500 | Ba2Eu4O8 | 16.447 | 23 | −300.26188 |  | 0.0174 |
| VASP | r2scan+rvv10 (spin) | 500 | Ba4Eu8O16 | 16.447 | 21 | −600.43251 |  | 0.0296 |
| VASP | r2scan+rvv10 (spin) | 500 | Ba2Eu4O8 | 16.447 | 28 | −300.26247 |  | 0.0108 |
| VASP | r2scan+rvv10 (spin) | 600 | Ba2Eu4O8 | 16.447 | 50 | −300.28732 | 0.038 | 0.0187 |
| VASP | r2scan+rvv10 (spin) | 500 | Ba2Se2O6 | 17.486 | 12 | −138.80840 |  | 0.0664 |
| VASP | r2scan+rvv10 | 600 | Ba2Se2O6 | 17.115 | 11 | −138.82769 | 0.032 | 0.0085 |
| VASP | r2scan+rvv10 | 600 | Ba2Se2O6 | 17.115 | 42 | −138.82789 | 0.005 | 0.0079 |
| VASP | r2scan+rvv10 (spin) | 500 | Ba1Se1 | 36.534 | 8 | −46.29501 |  | 0.0000 |
| VASP | r2scan+rvv10 | 600 | Ba1Se1 | 36.180 | 8 | −46.29848 | −0.009 | 0.0000 |
| VASP | r2scan+rvv10 | 600 | Ba1Se1 | 36.180 | 20 | −46.30319 | −0.024 | 0.0000 |
| VASP | r2scan+rvv10 (spin) | 500 | Eu1O1 | 15.911 | 10 | −50.95760 |  | 0.0000 |
| VASP | r2scan+rvv10 (spin) | 600 | Eu1O1 | 15.782 | 29 | −50.96877 | −0.065 | 0.0000 |
| VASP | r2scan+rvv10 (spin) | 500 | Eu2O2 | 15.782 | 32 | −101.82189 |  | 0.0000 |
| VASP | r2scan+rvv10 (spin) | 500 | Eu1O1 | 15.782 | 22 | −50.95431 |  | 0.0000 |
| VASP | r2scan+rvv10 (spin) | 500 | Eu2O2 | 15.782 | 35 | −101.80615 |  | 0.0000 |
| VASP | r2scan+rvv10 (spin) | 500 | Eu1O1 | 15.782 | 29 | −50.95454 |  | 0.0000 |
| VASP | r2scan+rvv10 (spin) | 500 | Eu4O4 | 15.782 | 21 | −203.59607 |  | 0.0000 |
| VASP | r2scan+rvv10 (spin) | 500 | Eu4O4 | 15.782 | 24 | −203.73485 |  | 0.1062 |
| VASP | r2scan+rvv10 (spin) | 600 | Eu1O1 | 15.782 | 120 | −50.96884 | −0.185 | 0.0000 |
| VASP | r2scan+rvv10 (spin) | 500 | Li2O1 | 7.961 | 16 | −19.90133 |  | 0.0000 |
| VASP | r2scan+rvv10 | 600 | Li2O1 | 7.968 | 10 | −19.90801 | 0.002 | 0.0000 |
| VASP | r2scan+rvv10 | 600 | Li2O1 | 7.968 | 35 | −19.90823 | 0.003 | 0.0000 |
| VASP | r2scan+rvv10 (spin) | 500 | Ba2 | 62.458 | 15 | −54.72555 |  | 0.0273 |
| VASP | r2scan+rvv10 (spin) | 600 | Ba2 | 65.965 | 32 | −54.73728 | −0.003 | 0.0012 |
| VASP | r2scan+rvv10 (spin) | 600 | Ba2 | 66.079 | 32 | −54.73729 | −0.001 | 0.0023 |
| VASP | r2scan+rvv10 (spin) | 600 | Ba2 | 65.851 | 32 | −54.73733 | 0.004 | 0.0002 |
| VASP | r2scan+rvv10 | 600 | Ba2 | 65.851 | 153 | −54.69261 | −0.358 | 0.0000 |
| VASP | r2scan+rvv10 | 600 | Ba2 | 62.772 | 153 | −54.70262 | 0.028 | 0.0000 |
